# Excerpts of the magnetic runs: CaCu5P4O16 (part 2 of 3)

These runs are our DFT code's, and start from VASP's structure. Unless another functional is named they are based on r²SCAN, with a Hubbard U where the polymorph has one.

The nominal charges in CaCu5P4O16 are Ca +2, Cu +2, P +5 and O -2.

The order that is called the lowest from here on, polymorph S29
uddduddududuuuduudud in 100/011/002

Heisenberg fit, E = −Σ J s·s′ over pairs of unit spins within 7.0 Å, polymorph S29: 38 orders, rms energy 53.406 meV, rms miss of an order that is left out 9.374 meV
pair   distance (Å)  pairs a cell  J (meV)         error (meV)
Cu–Cu  2.95–3.06     4             -2.223          0.545
Cu–Cu  3.17–3.20     4             -1.968          0.638
Cu–Cu  3.48–3.64     4             -0.086          0.557
Cu–Cu  3.69–3.83     4             -0.113          0.541
Cu–Cu  4.29–4.47     14            -0.081          0.346
Cu–Cu  4.52–4.64     4             0.258           0.481
Cu–Cu  4.85–4.98     11            0.002           0.368
Cu–Cu  5.13–5.25     7             0.070           0.497
Cu–Cu  5.33–5.51     14            0.225           0.169
Cu–Cu  5.59–5.76     7             0.463           0.362
Cu–Cu  5.91–6.09     10            -1.670          0.335
Cu–Cu  6.12–6.31     12            -0.769          0.315
Cu–Cu  6.37–6.55     10            -0.077          0.276
Cu–Cu  6.65–6.84     12            not determined
Cu–Cu  6.90–6.98     6             not determined

Our DFT code, HSE06, polymorph S29, the lowest order, run in supercell 100/011/002
Crystal: 104 atoms, lattice volume = 1157.273 Å³
Magnetization: 0.0000 μB (442.0000 up, 442.0000 down)
Absolute magnetization: 20.0190 μB (∫|ρ↑−ρ↓|, with the PAW one-centre terms)
E sigma→0 (E₀):  -188185.903341 eV

Our DFT code, HSE06, polymorph S29, a rival (uddudddududuuduuudud in 100/011/002), run in supercell 100/011/002
Crystal: 104 atoms, lattice volume = 1157.273 Å³
Magnetization: 0.0000 μB (442.0000 up, 442.0000 down)
Absolute magnetization: 20.0706 μB (∫|ρ↑−ρ↓|, with the PAW one-centre terms)
E sigma→0 (E₀):  -188185.891313 eV

That rival above the lowest order, polymorph S29. It is the closest among the orders that fit one supercell with the lowest, kept their moments before the hybrid and differ from it in the fitted pairs' alignments. The hybrid's difference is rounded to a hundredth of a meV
functional  meV a primitive cell
r²SCAN+U    11.000
HSE06       6.010
other orders that lie below that rival in r²SCAN+U and weren't run in HSE06: 1, the nearest within 8.923 meV of the lowest

Classical Monte Carlo on the fitted couplings, without anisotropy, polymorph S29. Those that aren't determined keep the damped fit's own values. The order parameter m is the root of the spins' share in their strongest wavevector, and the other columns are the largest cell's. χ is from the net moment's mean square with nothing subtracted, so in a cell with a net moment it grows with the cell
T (K)  m, 480 spins  m, 960 spins  m, 3840 spins  C (k_B a spin)  χ (μB/T a spin)  net moment / saturation  wavevector
6.84   0.801         0.798         0.794          1.07            0.00151          0.004                    0 0.5 0
9.08   0.775         0.768         0.765          1.07            0.00187          0.005                    0 0.5 0
11.2   0.741         0.736         0.730          1.25            0.00175          0.006                    0 0.5 0
14.9   0.660         0.648         0.636          1.31            0.00178          0.007                    0 0.5 0
19.8   0.467         0.457         0.433          1.61            0.00159          0.007                    0 0.5 0
24.4   0.268         0.206         0.122          0.75            0.00184          0.009                    0 0.5 0.25
32.5   0.246         0.181         0.097          0.32            0.0017           0.010                    0 0.5 0.25
43.1   0.244         0.178         0.093          0.23            0.00154          0.011                    0.083 0.375 0.75
53.2   0.241         0.176         0.092          0.11            0.00135          0.011                    0 0.125 0.75

Peaks in that Monte Carlo, polymorph S29
spins  peak of m's variance (K)  maximum of smoothed C (K)  its height (k_B a spin)
480    21.32                     21.2                       1.50
960    21.76                     18.4                       1.82
3840   21.48                     21.2                       1.80
peak of m's variance for 8 sets of couplings drawn from the fit's errors, each cooled through half as many temperatures, 480 spins (K): 18.87, 20.42, 22.65, 21.4, 4.19, 20.87, 16.19, 13.15
their standard deviation (K): 6.1
m at the lowest temperature (1.09 K), from the smallest cell to the largest: 0.868, 0.867, 0.867
the largest cell's strongest wavevector at the 47 temperatures below the peak: 0 0.5 0 at 47
its highest m there: 0.867

The lowest order after its own relaxation in r²SCAN+U+D4, polymorph S29. A supercell has its own k-mesh, so this energy doesn't compare with the primitive cell's
state         atoms  volume (Å³ an atom)  space group  E (eV)         gap (eV)  moments (μB)
lowest order  104    11.132               P-1          -188481.18607  1.941     Cu |m| 0.71 to 0.75



Our DFT code, the lowest of the runs with spin–orbit coupling, polymorph S29. Fully relativistic potentials give this energy a zero of its own.
  R²SCAN+U gives a shell that isn't half full too little orbital moment, in an f shell by several times, so its orbital and total
  moments here are unreliable
Magnetization: |M| = 0.0000 μB,  M = (-0.0000, -0.0000, +0.0000) μB
E sigma→0 (E₀):  -188429.560757 eV
--- Hubbard shell moments (per corrected site; Tr N in electrons; μ in μ_B) ---
  shell 0 (Cu): Tr N=9.2232  μ_S=(-0.3799, +0.4620, +0.3868)  μ_L=(-0.0405, +0.0353, +0.0326)  μ=(-0.4204, +0.4974, +0.4194)
  shell 1 (Cu): Tr N=9.2177  μ_S=(+0.3829, -0.4656, -0.3899)  μ_L=(+0.0400, -0.0358, -0.0332)  μ=(+0.4229, -0.5013, -0.4231)
  shell 2 (Cu): Tr N=9.2543  μ_S=(+0.3571, -0.4343, -0.3640)  μ_L=(+0.0196, -0.0096, -0.0290)  μ=(+0.3766, -0.4440, -0.3930)
  shell 3 (Cu): Tr N=9.2527  μ_S=(+0.3607, -0.4391, -0.3681)  μ_L=(+0.0083, -0.0364, -0.0481)  μ=(+0.3690, -0.4755, -0.4162)
  shell 4 (Cu): Tr N=9.2197  μ_S=(-0.3818, +0.4645, +0.3887)  μ_L=(-0.0554, +0.0506, +0.0446)  μ=(-0.4372, +0.5151, +0.4333)
  (the other shells' lines are left out)



Our DFT code, high-frequency dielectric tensor by linear response in HSE06, polymorph S29, and the hybrid's share of exact exchange
  3.168    0.034   -0.070
  0.034    3.226    0.026
 -0.070    0.026    3.149
3 / trace = 3 / 9.542 = 0.314

On the structure relaxed in r2SCAN+EpsX+D4, polymorph S29 (104 atoms, P-1, 10.917 Å³ an atom). The gaps are between the points of a coarse k-mesh, and so are upper limits
method and order                E (eV)         gap (eV)  net moment (μB)  moments (μB)
r2SCAN+EpsX+D4, lowest order    -188418.30322  6.349     0.0              Cu |m| 0.82 to 0.85
r2SCAN+EpsX+D4, parallel spins  -188418.2941   6.27      20.0             Cu |m| 0.82 to 0.85
HSE06+D4, lowest order          -188207.3516   3.662     0.0              Cu |m| 0.76 to 0.79

The lowest order's own cell after that relaxation, and its moments over 0.3 μB, polymorph S29
a =  -5.2932  -0.0031  -0.0105  (Å; length 5.293)
b =   2.3019  14.0990  -0.0494  (Å; length 14.286)
c =   1.6648  -4.0763 -15.1966  (Å; length 15.822)
element  fractional position   moment (μB)
Cu       0.8094 0.0968 0.6264  +0.84
Cu       0.0658 0.2918 0.6156  -0.85
Cu       0.1836 0.9409 0.6182  -0.82
Cu       0.1402 0.9823 0.8419  -0.82
Cu       0.4725 0.1827 0.8592  +0.84
Cu       0.8158 0.0595 0.3820  -0.82
Cu       0.5268 0.8177 0.1410  -0.84
Cu       0.8590 0.0181 0.1582  +0.82
Cu       0.9336 0.7086 0.3846  -0.84
Cu       0.1900 0.9036 0.3739  +0.84
Cu       0.3094 0.5968 0.6264  -0.84
Cu       0.5658 0.7919 0.6156  +0.85
Cu       0.6836 0.4409 0.6182  +0.82
Cu       0.6402 0.4823 0.8419  +0.82
Cu       0.9725 0.6827 0.8592  -0.84
Cu       0.3158 0.5595 0.3820  +0.82
Cu       0.0267 0.3177 0.1410  +0.84
Cu       0.3590 0.5181 0.1582  -0.82
Cu       0.4336 0.2086 0.3846  +0.84
Cu       0.6901 0.4036 0.3739  -0.84

Starting structure, polymorph S35, as r²SCAN+rVV10 relaxed it
atoms  volume (Å³ an atom)
52     10.972

Our DFT code, linear response in r²SCAN+U, polymorph S35, in a first state, with U in = Cu 4.0 eV, cell repeated 1×1×1
Crystal: 52 atoms, lattice volume = 570.547 Å³
Cu (atom 42 and its equivalents): n₀ = 9.2058, χ₀ = -0.0706 eV⁻¹, χ = -0.0605 eV⁻¹, U = 2.379 eV
Cu (atom 44 and its equivalents): n₀ = 9.1997, χ₀ = -0.0682 eV⁻¹, χ = -0.0585 eV⁻¹, U = 2.432 eV
Cu (atom 45 and its equivalents): n₀ = 9.2166, χ₀ = -0.0742 eV⁻¹, χ = -0.0626 eV⁻¹, U = 2.483 eV
Cu (atom 46 and its equivalents): n₀ = 9.2357, χ₀ = -0.0763 eV⁻¹, χ = -0.0630 eV⁻¹, U = 2.766 eV
Cu (atom 47 and its equivalents): n₀ = 9.1961, χ₀ = -0.0667 eV⁻¹, χ = -0.0577 eV⁻¹, U = 2.352 eV

Our DFT code, linear response in r²SCAN+U, polymorph S35, in the lowest state of the search below, with U in = Cu 2.48 eV, cell repeated 1×1×1
Crystal: 52 atoms, lattice volume = 570.547 Å³
Cu (atom 42 and its equivalents): n₀ = 9.2269, χ₀ = -0.0795 eV⁻¹, χ = -0.0660 eV⁻¹, U = 2.566 eV
Cu (atom 44 and its equivalents): n₀ = 9.2186, χ₀ = -0.0765 eV⁻¹, χ = -0.0637 eV⁻¹, U = 2.624 eV
Cu (atom 45 and its equivalents): n₀ = 9.2372, χ₀ = -0.0824 eV⁻¹, χ = -0.0676 eV⁻¹, U = 2.650 eV
Cu (atom 46 and its equivalents): n₀ = 9.2518, χ₀ = -0.0840 eV⁻¹, χ = -0.0673 eV⁻¹, U = 2.938 eV
Cu (atom 47 and its equivalents): n₀ = 9.2148, χ₀ = -0.0747 eV⁻¹, χ = -0.0628 eV⁻¹, U = 2.534 eV

U by element, polymorph S35. The U used comes from the state before the last search, as the mean over that element's sites, and the last column is how far it moves when recalculated in that search's lowest state
element  U used (eV)  from             change (eV)
Cu       2.48         linear response  0.18

Occupation-matrix control in r²SCAN+U, polymorph S35, Cu with 9 electrons: 5 of 5 starts converged, and the lowest 5 end within 1 meV an ion of each other
above lowest (eV an ion)  gap (eV)  moments (μB)
0.0000                    1.65      O |m| 0.02 to 0.10 Cu |m| 0.72 to 0.76

Our DFT code, U-ramping in r²SCAN+U, polymorph S35 (some columns)
ramp step   1: up U = 0.0000 eV  F+E_penalty+E_count = -94238.95299706 eV  (n_scf = 31, accepted)
ramp step   2: up U = 0.2500 eV  F+E_penalty+E_count = -94238.60081008 eV  (n_scf = 12, accepted)
ramp step   3: up U = 0.5000 eV  F+E_penalty+E_count = -94238.25226621 eV  (n_scf = 12, accepted)
ramp step   4: up U = 1.0000 eV  F+E_penalty+E_count = -94237.56550803 eV  (n_scf = 14, accepted)
ramp step   5: up U = 1.5000 eV  F+E_penalty+E_count = -94236.89183495 eV  (n_scf = 14, accepted)
ramp step   6: up U = 2.2500 eV  F+E_penalty+E_count = -94235.90480180 eV  (n_scf = 15, accepted)
ramp step   7: up U = 2.4800 eV  F+E_penalty+E_count = -94235.60764758 eV  (n_scf = 13, accepted)

The routes to the ground state at that U, polymorph S35. Each is named for its start, which the run is free to leave. The fillings tried have the nominal charge's count of electrons, or one within an electron of it. Where none of them beat the state that the search began with, an element's lowest filling is that state's
route                          E (eV)        gap (eV)  moments (μB)
lowest of all                  -94235.60765  1.649     O |m| 0.02 to 0.10 Cu |m| 0.72 to 0.76
each element's lowest filling  -94235.60764  1.648     O |m| 0.02 to 0.10 Cu |m| 0.72 to 0.76
Our code's search              -94235.60765  1.649     O |m| 0.02 to 0.10 Cu |m| 0.72 to 0.76
U-ramping                      -94235.60765  1.649     O |m| 0.02 to 0.10 Cu |m| 0.72 to 0.76

The state that goes on, after relaxation of the cell and atoms in r²SCAN+U+D4, polymorph S35
state      atoms  volume (Å³ an atom)  space group  E (eV)        gap (eV)  moments (μB)
filling 1  52     11.03                P-1          -94240.59278  1.65      O |m| 0.02 to 0.10 Cu |m| 0.73 to 0.76

The primitive cell to which the supercells and wavevectors below refer, and its spins, polymorph S35
a =   5.7609   0.0076   0.0007  (Å; length 5.761)
b =  -1.6644   6.5263  -0.0026  (Å; length 6.735)
c =  -0.5749  -1.4126  15.2513  (Å; length 15.327)
element  fractional position   moment (μB)
Cu       0.9071 0.9927 0.8251  +0.75
Cu       0.0940 0.0079 0.1748  +0.75
Cu       0.3879 0.2452 0.5740  +0.76
Cu       0.6514 0.3087 0.8972  +0.74
Cu       0.2399 0.1146 0.3764  +0.72
Cu       0.8673 0.4792 0.3298  +0.76
Cu       0.1337 0.5215 0.6700  +0.76
Cu       0.7613 0.8862 0.6234  +0.72
Cu       0.3497 0.6920 0.1026  +0.74
Cu       0.6132 0.7556 0.4258  +0.76

Collinear spin orders in r²SCAN+U, polymorph S35: the lowest 14 of 34, each against parallel spins in its own supercell (rows of the matrix on the primitive cell)
supercell    spins                 above parallel (meV a primitive cell)  gap (eV)
100/010/001  udddududuu            -71.826                                1.99
100/010/001  udduuudddu            -63.035                                1.96
100/010/001  uuuddddddu            -62.770                                1.88
100/020/001  uuuudddduudddduuuudd  -58.842                                1.98
100/010/001  udduududdu            -58.401                                1.92
100/020/001  ududdddduuuddduuuuud  -58.069                                1.95
100/010/001  uuddduuddd            -57.343                                1.91
100/010/001  ududdduuud            -48.712                                1.95
100/010/001  uuuuddddud            -48.234                                1.75
200/010/001  uuuudududduuddududdu  -47.579                                1.88
200/010/001  dududuudddudududdudu  -44.635                                1.83
100/011/002  uduudddddddudduuuuuu  -44.618                                1.87
100/010/001  uuuuduuddu            -43.829                                1.74
200/010/001  duududddududdudddudu  -43.444                                1.70

The order that is called the lowest from here on, polymorph S35
udddududuu in 100/010/001

Heisenberg fit, E = −Σ J s·s′ over pairs of unit spins within 7.0 Å, polymorph S35: 34 orders, rms energy 42.610 meV, rms miss of an order that is left out 10.343 meV
pair   distance (Å)  pairs a cell  J (meV)         error (meV)
Cu–Cu  2.97–3.15     8             -2.112          0.287
Cu–Cu  3.71–3.73     4             0.138           0.398
Cu–Cu  3.96–3.97     4             0.487           0.398
Cu–Cu  4.24–4.40     14            -0.072          0.216
Cu–Cu  4.57–4.71     5             -0.655          0.471
Cu–Cu  4.87–5.04     10            0.146           0.314
Cu–Cu  5.08–5.21     9             -0.347          0.262
Cu–Cu  5.28–5.42     8             -0.629          0.286
Cu–Cu  5.63–5.76     14            0.142           0.135
Cu–Cu  5.89–6.07     8             -0.905          0.234
Cu–Cu  6.13–6.29     15            -0.572          0.174
Cu–Cu  6.43–6.61     4             not determined
Cu–Cu  6.65–6.82     17            0.174           0.114
Cu–Cu  6.86–6.99     3             not determined




Classical Monte Carlo on the fitted couplings, without anisotropy, polymorph S35. Those that aren't determined keep the damped fit's own values. The order parameter m is the root of the spins' share in their strongest wavevector, and the other columns are the largest cell's. χ is from the net moment's mean square with nothing subtracted, so in a cell with a net moment it grows with the cell
T (K)  m, 480 spins  m, 960 spins  m, 4000 spins  C (k_B a spin)  χ (μB/T a spin)  net moment / saturation  wavevector
4.05   0.863         0.874         0.858          0.99            0.00225          0.004                    0.1 0.8 0
5      0.840         0.842         0.828          0.98            0.00256          0.005                    0.1 0.8 0
6.64   0.786         0.786         0.775          1.35            0.00235          0.005                    0.1 0.8 0
8.81   0.695         0.699         0.686          1.10            0.00221          0.006                    0.1 0.8 0
10.9   0.559         0.583         0.582          1.37            0.00228          0.006                    0.1 0.8 0
14.5   0.342         0.275         0.192          1.31            0.0023           0.008                    0.1 0.8 0
19.2   0.270         0.204         0.110          0.78            0.00212          0.008                    0.1 0.8 0
23.7   0.254         0.186         0.098          0.39            0.0024           0.010                    0.1 0.8 0
31.5   0.245         0.179         0.093          0.26            0.0021           0.011                    0.1 0.9 0.75

Peaks in that Monte Carlo, polymorph S35
spins  peak of m's variance (K)  maximum of smoothed C (K)  its height (k_B a spin)
480    11.81                     11.7                       1.49
960    12.73                     12.6                       1.68
4000   13.38                     12.6                       1.54
peak of m's variance for 8 sets of couplings drawn from the fit's errors, each cooled through half as many temperatures, 480 spins (K): 13.94, 10.8, 14.77, 18.51, 11.47, 3.21, 9.27, 10.85
their standard deviation (K): 4.48
m at the lowest temperature (0.983 K), from the smallest cell to the largest: 0.927, 0.950, 0.901
the largest cell's strongest wavevector at the 40 temperatures below the peak: 0.1 0.8 0 at 40
its highest m there: 0.901

The lowest order after its own relaxation in r²SCAN+U+D4, polymorph S35
state         atoms  volume (Å³ an atom)  space group  E (eV)        gap (eV)  moments (μB)
lowest order  52     11.04                P-1          -94240.66574  1.993     Cu |m| 0.72 to 0.75



Our DFT code, the lowest of the runs with spin–orbit coupling, polymorph S35. Fully relativistic potentials give this energy a zero of its own.
  R²SCAN+U gives a shell that isn't half full too little orbital moment, in an f shell by several times, so its orbital and total
  moments here are unreliable
Magnetization: |M| = 0.0000 μB,  M = (+0.0000, -0.0000, -0.0000) μB
E sigma→0 (E₀):  -94214.819521 eV
--- Hubbard shell moments (per corrected site; Tr N in electrons; μ in μ_B) ---
  shell 0 (Cu): Tr N=9.2335  μ_S=(+0.6868, -0.0700, -0.1317)  μ_L=(+0.0716, -0.0079, -0.0032)  μ=(+0.7584, -0.0779, -0.1349)
  shell 1 (Cu): Tr N=9.2335  μ_S=(-0.6868, +0.0700, +0.1318)  μ_L=(-0.0715, +0.0079, +0.0032)  μ=(-0.7583, +0.0779, +0.1349)
  shell 2 (Cu): Tr N=9.2237  μ_S=(-0.6942, +0.0707, +0.1331)  μ_L=(-0.0519, +0.0087, +0.0017)  μ=(-0.7461, +0.0794, +0.1348)
  shell 3 (Cu): Tr N=9.2388  μ_S=(-0.6840, +0.0694, +0.1313)  μ_L=(-0.0714, -0.0065, +0.0172)  μ=(-0.7554, +0.0629, +0.1486)
  shell 4 (Cu): Tr N=9.2531  μ_S=(+0.6548, -0.0664, -0.1257)  μ_L=(+0.0366, +0.0114, +0.0018)  μ=(+0.6914, -0.0550, -0.1238)
  (the other shells' lines are left out)



Our DFT code, high-frequency dielectric tensor by linear response in HSE06, polymorph S35, and the hybrid's share of exact exchange
  3.257   -0.002   -0.054
 -0.002    3.101    0.102
 -0.054    0.102    3.262
3 / trace = 3 / 9.620 = 0.312
Our DFT code warned that the k-mesh looks too coarse for this response.

On the structure relaxed in r2SCAN+EpsX+D4, polymorph S35 (52 atoms, P-1, 10.824 Å³ an atom). The gaps are between the points of a coarse k-mesh, and so are upper limits
method and order                E (eV)        gap (eV)  net moment (μB)  moments (μB)
r2SCAN+EpsX+D4, lowest order    -94209.41398  6.421     0.0              Cu |m| 0.82 to 0.84
r2SCAN+EpsX+D4, parallel spins  -94209.41673  6.173     10.0             Cu |m| 0.82 to 0.84
HSE06+D4, lowest order          -94103.66864  3.727     0.0              Cu |m| 0.76 to 0.79

The lowest order's own cell after that relaxation, and its moments over 0.3 μB, polymorph S35
a =   5.7193   0.0057  -0.0055  (Å; length 5.719)
b =  -1.6544   6.4899   0.0118  (Å; length 6.697)
c =  -0.5867  -1.3752  15.1586  (Å; length 15.232)
element  fractional position   moment (μB)
Cu       0.9073 0.9921 0.8252  +0.84
Cu       0.0938 0.0085 0.1746  -0.84
Cu       0.3876 0.2442 0.5746  -0.84
Cu       0.6521 0.3086 0.8972  -0.83
Cu       0.2398 0.1145 0.3765  +0.82
Cu       0.8685 0.4786 0.3303  -0.84
Cu       0.1326 0.5221 0.6695  +0.84
Cu       0.7612 0.8862 0.6233  -0.82
Cu       0.3490 0.6921 0.1026  +0.83
Cu       0.6134 0.7565 0.4252  +0.84

Starting structure, polymorph S42, as r²SCAN+rVV10 relaxed it
atoms  volume (Å³ an atom)
52     11.104

Our DFT code, linear response in r²SCAN+U, polymorph S42, in a first state, with U in = Cu 4.0 eV, cell repeated 1×1×1
Crystal: 52 atoms, lattice volume = 577.412 Å³
Cu (atom 42 and its equivalents): n₀ = 9.2064, χ₀ = -0.0665 eV⁻¹, χ = -0.0572 eV⁻¹, U = 2.437 eV
Cu (atom 43 and its equivalents): n₀ = 9.2157, χ₀ = -0.0749 eV⁻¹, χ = -0.0627 eV⁻¹, U = 2.593 eV
Cu (atom 46 and its equivalents): n₀ = 9.2016, χ₀ = -0.0749 eV⁻¹, χ = -0.0629 eV⁻¹, U = 2.543 eV
Cu (atom 47 and its equivalents): n₀ = 9.1895, χ₀ = -0.0647 eV⁻¹, χ = -0.0567 eV⁻¹, U = 2.174 eV
Cu (atom 48 and its equivalents): n₀ = 9.2038, χ₀ = -0.0703 eV⁻¹, χ = -0.0603 eV⁻¹, U = 2.355 eV
Cu (atom 51 and its equivalents): n₀ = 9.2133, χ₀ = -0.0724 eV⁻¹, χ = -0.0608 eV⁻¹, U = 2.632 eV

Our DFT code, linear response in r²SCAN+U, polymorph S42, in the lowest state of the search below, with U in = Cu 2.43 eV, cell repeated 1×1×1
Crystal: 52 atoms, lattice volume = 577.412 Å³
Cu (atom 42 and its equivalents): n₀ = 9.2248, χ₀ = -0.0742 eV⁻¹, χ = -0.0622 eV⁻¹, U = 2.615 eV
Cu (atom 43 and its equivalents): n₀ = 9.2362, χ₀ = -0.0842 eV⁻¹, χ = -0.0681 eV⁻¹, U = 2.793 eV
Cu (atom 44 and its equivalents): n₀ = 9.2248, χ₀ = -0.0742 eV⁻¹, χ = -0.0622 eV⁻¹, U = 2.615 eV
Cu (atom 45 and its equivalents): n₀ = 9.2362, χ₀ = -0.0842 eV⁻¹, χ = -0.0681 eV⁻¹, U = 2.793 eV
Cu (atom 46 and its equivalents): n₀ = 9.2245, χ₀ = -0.0866 eV⁻¹, χ = -0.0697 eV⁻¹, U = 2.791 eV
Cu (atom 47 and its equivalents): n₀ = 9.2115, χ₀ = -0.0735 eV⁻¹, χ = -0.0626 eV⁻¹, U = 2.364 eV
Cu (atom 48 and its equivalents): n₀ = 9.2251, χ₀ = -0.0795 eV⁻¹, χ = -0.0661 eV⁻¹, U = 2.547 eV
Cu (atom 49 and its equivalents): n₀ = 9.2115, χ₀ = -0.0735 eV⁻¹, χ = -0.0626 eV⁻¹, U = 2.364 eV
(the other sites' lines are left out, though they count in each element's mean)

U by element, polymorph S42. The U used comes from the state before the last search, as the mean over that element's sites, and the last column is how far it moves when recalculated in that search's lowest state
element  U used (eV)  from             change (eV)
Cu       2.43         linear response  0.2

Occupation-matrix control in r²SCAN+U, polymorph S42, Cu with 9 electrons: 5 of 5 starts converged, and the lowest 5 end within 1 meV an ion of each other
above lowest (eV an ion)  gap (eV)  moments (μB)
0.0000                    1.46      O |m| 0.01 to 0.10 Cu |m| 0.74 to 0.77

Our DFT code, U-ramping in r²SCAN+U, polymorph S42 (some columns)
ramp step   1: up U = 0.0000 eV  F+E_penalty+E_count = -94238.76656594 eV  (n_scf = 25, accepted)
ramp step   2: up U = 0.2500 eV  F+E_penalty+E_count = -94238.41990251 eV  (n_scf = 12, accepted)
ramp step   3: up U = 0.5000 eV  F+E_penalty+E_count = -94238.07731753 eV  (n_scf = 12, accepted)
ramp step   4: up U = 1.0000 eV  F+E_penalty+E_count = -94237.40340397 eV  (n_scf = 14, accepted)
ramp step   5: up U = 1.5000 eV  F+E_penalty+E_count = -94236.74342115 eV  (n_scf = 15, accepted)
ramp step   6: up U = 2.2500 eV  F+E_penalty+E_count = -94235.77794532 eV  (n_scf = 15, accepted)
ramp step   7: up U = 2.4300 eV  F+E_penalty+E_count = -94235.55048057 eV  (n_scf = 13, accepted)

The routes to the ground state at that U, polymorph S42. Each is named for its start, which the run is free to leave. The fillings tried have the nominal charge's count of electrons, or one within an electron of it. Where none of them beat the state that the search began with, an element's lowest filling is that state's
route                          E (eV)        gap (eV)  moments (μB)
lowest of all                  -94235.59118  1.723     Cu |m| 0.74 to 0.76
each element's lowest filling  -94235.55047  1.466     O |m| 0.01 to 0.10 Cu |m| 0.74 to 0.77
Our code's search              -94235.59118  1.723     Cu |m| 0.74 to 0.76
U-ramping                      -94235.55048  1.463     O |m| 0.01 to 0.10 Cu |m| 0.74 to 0.77

The state that goes on, after relaxation of the cell and atoms in r²SCAN+U+D4, polymorph S42
state      atoms  volume (Å³ an atom)  space group  E (eV)        gap (eV)  moments (μB)
filling 1  52     11.119               P-1          -94240.50905  1.466     O |m| 0.01 to 0.10 Cu |m| 0.74 to 0.76

The primitive cell to which the supercells and wavevectors below refer, and its spins, polymorph S42
a =   5.0193   0.0003  -0.0007  (Å; length 5.019)
b =   0.1998   6.2361  -0.0056  (Å; length 6.239)
c =   0.8134   0.8391  18.4717  (Å; length 18.509)
element  fractional position   moment (μB)
Cu       0.5511 0.6649 0.4408  +0.75
Cu       0.9329 0.8498 0.6880  +0.74
Cu       0.4499 0.3357 0.5590  +0.75
Cu       0.0679 0.1513 0.3119  +0.74
Cu       0.0004 0.0004 0.4999  +0.76
Cu       0.3959 0.6564 0.9423  +0.76
Cu       0.9935 0.8680 0.1857  +0.75
Cu       0.6053 0.3439 0.0576  +0.76
Cu       0.0079 0.1333 0.8141  +0.75
Cu       0.0007 0.0002 0.9999  +0.75

Collinear spin orders in r²SCAN+U, polymorph S42: the lowest 14 of 33, each against parallel spins in its own supercell (rows of the matrix on the primitive cell)
supercell    spins                 above parallel (meV a primitive cell)  gap (eV)
100/020/001  dduuuduudduudddudduu  -100.589                               1.75
110/020/001  uuuuuudddduudddduuuu  -73.631                                1.54
110/020/001  ududududuudddudududd  -71.310                                1.62
100/011/002  dddddduuuuuuuuuududd  -70.598                                1.61
110/020/001  ududdduduudududududu  -68.286                                1.65
100/011/002  udduduudddduuduuuuuu  -66.720                                1.57
100/011/002  ududuudduududuuddudd  -62.015                                1.57
100/011/002  dduuduuuududdddddddu  -59.193                                1.53
110/020/001  dduuddudududdduududu  -58.718                                1.61
100/010/001  uuuuduudud            -51.333                                1.47
100/010/001  uuuudududu            -51.023                                1.57
100/010/001  uuuududddu            -49.852                                1.55
100/010/001  uuuuduuuud            -48.955                                1.47
101/010/002  dduudududuuuddududdd  -45.268                                1.59

The order that is called the lowest from here on, polymorph S42
dduuuduudduudddudduu in 100/020/001


Our DFT code, HSE06, polymorph S42, the lowest order, run in supercell 100/020/001
Crystal: 104 atoms, lattice volume = 1156.409 Å³
Magnetization: 0.0000 μB (442.0000 up, 442.0000 down)
Absolute magnetization: 19.9086 μB (∫|ρ↑−ρ↓|, with the PAW one-centre terms)
E sigma→0 (E₀):  -188185.678459 eV

Our DFT code, HSE06, polymorph S42, a rival (uuuuduudud in 100/010/001), run in supercell 100/020/001
Crystal: 104 atoms, lattice volume = 1156.409 Å³
Magnetization: 8.0000 μB (446.0000 up, 438.0000 down)
Absolute magnetization: 20.5004 μB (∫|ρ↑−ρ↓|, with the PAW one-centre terms)
E sigma→0 (E₀):  -188185.556965 eV


Classical Monte Carlo on the fitted couplings, without anisotropy, polymorph S42. Those that aren't determined keep the damped fit's own values. The order parameter m is the root of the spins' share in their strongest wavevector, and the other columns are the largest cell's. χ is from the net moment's mean square with nothing subtracted, so in a cell with a net moment it grows with the cell
T (K)  m, 480 spins  m, 960 spins  m, 4800 spins  C (k_B a spin)  χ (μB/T a spin)  net moment / saturation  wavevector
9.89   0.813         0.813         0.805          1.04            0.00145          0.004                    0 0.5 0
12.2   0.784         0.783         0.774          1.26            0.00161          0.005                    0 0.5 0
16.2   0.729         0.727         0.717          1.20            0.00136          0.006                    0 0.5 0
20.1   0.672         0.669         0.651          1.25            0.00157          0.007                    0 0.5 0
26.6   0.538         0.538         0.513          1.36            0.00188          0.008                    0 0.5 0
35.3   0.326         0.272         0.163          0.92            0.00172          0.009                    0 0.5 0.25
46.9   0.270         0.201         0.099          0.39            0.00132          0.009                    0 0.5 0.25
58     0.258         0.188         0.091          0.16            0.00139          0.011                    0.083 0.5 0.25
76.9   0.250         0.181         0.087          0.10            0.00106          0.011                    0.25 0.5 0.25

Peaks in that Monte Carlo, polymorph S42
spins  peak of m's variance (K)  maximum of smoothed C (K)  its height (k_B a spin)
480    31.21                     26.6                       1.33
960    32.34                     30.7                       1.56
4800   32.88                     30.7                       1.39
peak of m's variance for 8 sets of couplings drawn from the fit's errors, each cooled through half as many temperatures, 480 spins (K): 23.27, 3.3, 31.95, 31.93, 12.55, 23.74, 16.52, 17.86
their standard deviation (K): 9.72
m at the lowest temperature (1.94 K), from the smallest cell to the largest: 0.901, 0.900, 0.899
the largest cell's strongest wavevector at the 44 temperatures below the peak: 0 0.5 0 at 44
its highest m there: 0.899

The lowest order after its own relaxation in r²SCAN+U+D4, polymorph S42. A supercell has its own k-mesh, so this energy doesn't compare with the primitive cell's
state         atoms  volume (Å³ an atom)  space group  E (eV)         gap (eV)  moments (μB)
lowest order  104    11.123               P-1          -188481.23128  1.831     Cu |m| 0.73 to 0.76

